# Thermodynamic integration for LuGa2: LuGa2W3

Its self-consistent runs, the preliminary ones and those for corrections included. Energies and band edges depend on the cutoff and k-points, and different programs and functionals share no zero
| Program | Functional | Cutoff (eV) | Cell | Å³/atom | k-points | Energy (eV) | Pressure (GPa) | Largest force (eV/Å) |
| --- | --- | --- | --- | --- | --- | --- | --- | --- |
| VASP | r2scan+rvv10 | 600 | Lu2Ga4 | 18.758 | 89 | −122.47771 | −0.042 | 0.0236 |
| VASP | r2scan+rvv10 | 600 | Lu8Ga16 | 24.411 | 26 | −472.88800 | −1.878 | 3.6851 |
| VASP | r2scan+rvv10 | 600 | Lu8Ga16 | 18.886 | 23 | −488.37612 | 0.979 | 1.9908 |
| VASP | r2scan+rvv10 | 600 | Lu8Ga16 | 24.868 | 26 | −469.30774 | −0.785 | 4.7585 |
| VASP | r2scan+rvv10 | 600 | Lu6Ga12 | 19.641 | 37 | −362.46358 | 2.290 | 3.3625 |
| VASP | r2scan+rvv10 | 600 | Lu8Ga16 | 23.364 | 26 | −473.17253 | 0.000 | 5.0304 |
| VASP | r2scan+rvv10 | 600 | Lu8Ga16 | 20.731 | 23 | −484.52175 | −1.433 | 2.3980 |
| VASP | r2scan+rvv10 | 600 | Lu8Ga16 | 20.414 | 26 | −484.27900 | −1.253 | 2.6594 |
| VASP | r2scan+rvv10 | 600 | Lu6Ga12 | 20.143 | 37 | −364.01723 | −1.333 | 2.5203 |
| VASP | r2scan+rvv10 | 600 | Lu8Ga16 | 23.242 | 26 | −474.40344 | −0.492 | 3.3161 |
| VASP | r2scan+rvv10 | 600 | Lu8Ga16 | 20.220 | 23 | −486.03346 | −2.000 | 2.0302 |
| VASP | r2scan+rvv10 | 600 | Lu8Ga16 | 19.151 | 26 | −488.29374 | 0.098 | 1.4624 |
| VASP | r2scan+rvv10 | 600 | Lu6Ga12 | 19.927 | 37 | −364.52046 | −2.208 | 2.2520 |
| VASP | r2scan+rvv10 | 600 | Lu8Ga16 | 18.910 | 26 | −487.94334 | 1.212 | 1.5594 |
| VASP | r2scan+rvv10 | 600 | Lu8Ga16 | 26.172 | 23 | −471.27316 | −2.564 | 3.7191 |
| VASP | r2scan+rvv10 | 600 | Lu8Ga16 | 20.470 | 26 | −486.08772 | −3.181 | 2.0074 |
| VASP | r2scan+rvv10 | 600 | Lu6Ga12 | 26.416 | 37 | −353.70456 | −4.985 | 3.1780 |
| VASP | r2scan+rvv10 | 600 | Lu8Ga16 | 23.359 | 26 | −473.03675 | 0.085 | 4.9020 |
| VASP | r2scan+rvv10 | 600 | Lu8Ga16 | 25.230 | 23 | −473.12536 | −3.158 | 2.7491 |
